# Local structure and the atoms' vibrations: Co12PbO19, polymorph S7

The nominal charges in Co12PbO19 are Co +3, Pb +2 and O -2.

Local structure and the atoms' vibrations of polymorph S7: near contacts, from the learned potential's harmonic phonons
| Pair | Contacts in the primitive cell | Mean length (Å) | Static variance (Å²) | Thermal σ² at 20 K (Å²) | At 300 K | Range of lengths (Å) | Range of σ² at 300 K |
| --- | --- | --- | --- | --- | --- | --- | --- |
| Co–O from 1.84 Å | 135 | 1.899 | 0.0017 | 0.0025 | 0.0032 | 1.838 to 2.098 | 0.0025 to 0.0204 |
| Co–O from 2.41 Å | 1 | 2.408 | 0.0000 | 0.0075 | 0.0374 | 2.408 to 2.408 | 0.0374 to 0.0374 |
| Pb–O from 2.41 Å | 9 | 2.513 | 0.0057 | 0.0040 | 0.0107 | 2.409 to 2.588 | 0.0083 to 0.0127 |
| Pb–O from 2.81 Å | 12 | 2.823 | 0.0001 | 0.0063 | 0.0238 | 2.815 to 2.839 | 0.0231 to 0.0244 |

The atoms' vibrations in S7, where β is the reduced partition function ratio for a nominal isotope one unit heavier than the element's mean mass
| Element | Kinetic energy at 300 K (meV) | Mean force constant (N/m) | 1000 ln β per mass unit at 300 K | At 600 K |
| --- | --- | --- | --- | --- |
| O | 57.97 | 274 | 43.67 | 11.90 |
| Co | 47.47 | 439 | 5.61 | 1.48 |
| Pb | 39.26 | 81 | 0.09 | 0.02 |

Limits and warnings
The motion is harmonic, so the peaks are symmetric. These values have no error bar of their own.
The potential has no spins, so magnetic order, its heat capacity and its coupling to the lattice are left out.
For Pb in S7 51% of the rms force isn't harmonic at 600 K, so that element's motion is rough from there.
No separate long-range electric term is added to the phonons, so the splitting of longitudinal from transverse optical modes is missing at Γ and rough near it.

Wall time and hardware
The phonons, the pair distributions and the neutron spectra together, in the learned potential, for S7 (64 atoms in the cell): 165 s on one H100 and 20 CPU cores, both shared with up to five other calculations.
